# A comparison of methods: Ta4Se3O19 (part 1 of 2)

The nominal charges in Ta4Se3O19 are Ta +5, Se +6 and O -2.

VASP's OUTCAR for polymorph S1, relaxed in r2SCAN+D3(BJ)
  FREE ENERGIE OF THE ION-ELECTRON SYSTEM (eV)
  ---------------------------------------------------
  free  energy   TOTEN  =      -413.47327215 eV
  energy  without entropy=     -413.47327215  energy(sigma->0) =     -413.47327215
 Edisp (eV)   -1.94810
  in kB      -2.30694    -1.97924    -1.87382    -0.06851     0.09616    -0.04214
  external pressure =       -2.05 kB  Pullay stress =        0.00 kB
 VOLUME and BASIS-vectors are now :
 -----------------------------------------------------------------------------
  energy-cutoff  :      600.00
  volume of cell :      356.97
      direct lattice vectors                 reciprocal lattice vectors
     7.106250033  0.000750666  0.000791840     0.140726567 -0.070042836  0.018198968
     3.174487361  6.378876880  0.003292601    -0.000011310  0.156797371 -0.047141843
     0.160066472  2.368131879  7.876549132    -0.000014143 -0.000058504  0.126977029
  length of vectors
     7.106250117  7.125128146  8.226402379     0.158244014  0.163730782  0.126977043

VASP's OUTCAR for polymorph S1, relaxed in r2SCAN+D4
  FREE ENERGIE OF THE ION-ELECTRON SYSTEM (eV)
  ---------------------------------------------------
  free  energy   TOTEN  =      -413.19835020 eV
  energy  without entropy=     -413.19835020  energy(sigma->0) =     -413.19835020
  Edisp (eV):   -1.66887
  in kB      -2.68413    -2.27616    -2.18675    -0.03749     0.08063     0.04448
  external pressure =       -2.38 kB  Pullay stress =        0.00 kB
 VOLUME and BASIS-vectors are now :
 -----------------------------------------------------------------------------
  energy-cutoff  :      600.00
  volume of cell :      357.83
      direct lattice vectors                 reciprocal lattice vectors
     7.111589026 -0.000408377 -0.000050431     0.140611661 -0.069969093  0.018224805
     3.175830313  6.383559564  0.005108301     0.000008663  0.156685838 -0.047157129
     0.158864792  2.372741292  7.883777959     0.000000894 -0.000101972  0.126873412
  length of vectors
     7.111589038  7.129919844  8.234627749     0.158112165  0.163628380  0.126873453

VASP's OUTCAR for polymorph S1, relaxed in r2SCAN+rVV10
  FREE ENERGIE OF THE ION-ELECTRON SYSTEM (eV)
  ---------------------------------------------------
  free  energy   TOTEN  =      -405.58908355 eV
  energy  without entropy=     -405.58908355  energy(sigma->0) =     -405.58908355
  in kB      -2.87730    -2.84438    -2.63002     0.02708     0.03286    -0.03866
  external pressure =       -2.78 kB  Pullay stress =        0.00 kB
 VOLUME and BASIS-vectors are now :
 -----------------------------------------------------------------------------
  energy-cutoff  :      600.00
  volume of cell :      355.88
      direct lattice vectors                 reciprocal lattice vectors
     7.092320702  0.009025561 -0.006521177     0.141103185 -0.069869037  0.018161408
     3.159472373  6.377478416 -0.012297662    -0.000243085  0.156830975 -0.047314745
     0.162839671  2.374401137  7.869429808     0.000116548  0.000187183  0.127015120
  length of vectors
     7.092329443  7.117207870  8.221448961     0.158498037  0.163813000  0.127015312

VASP's OUTCAR for polymorph S3, relaxed in r2SCAN+D3(BJ)
  FREE ENERGIE OF THE ION-ELECTRON SYSTEM (eV)
  ---------------------------------------------------
  free  energy   TOTEN  =      -413.31274599 eV
  energy  without entropy=     -413.31274599  energy(sigma->0) =     -413.31274599
 Edisp (eV)   -1.92856
  in kB      -3.74871    -4.09591    -3.91585     0.04515    -0.13687     0.06437
  external pressure =       -3.92 kB  Pullay stress =        0.00 kB
 VOLUME and BASIS-vectors are now :
 -----------------------------------------------------------------------------
  energy-cutoff  :      600.00
  volume of cell :      360.22
      direct lattice vectors                 reciprocal lattice vectors
     7.162438607  0.000398883  0.003354538     0.139643989 -0.074080080 -0.048278158
     3.393917662  6.393400355  0.006557647    -0.000016615  0.156402800  0.016876969
     2.269591141 -0.848662749  7.866989502    -0.000059531 -0.000098784  0.127119946
  length of vectors
     7.162439404  7.238389889  8.231694615     0.165284853  0.157310737  0.127119998

VASP's OUTCAR for polymorph S3, relaxed in r2SCAN+D4
  FREE ENERGIE OF THE ION-ELECTRON SYSTEM (eV)
  ---------------------------------------------------
  free  energy   TOTEN  =      -413.03727452 eV
  energy  without entropy=     -413.03727452  energy(sigma->0) =     -413.03727452
  Edisp (eV):   -1.64986
  in kB      -2.70285    -3.01860    -2.82260     0.02998    -0.12519     0.02234
  external pressure =       -2.85 kB  Pullay stress =        0.00 kB
 VOLUME and BASIS-vectors are now :
 -----------------------------------------------------------------------------
  energy-cutoff  :      600.00
  volume of cell :      360.97
      direct lattice vectors                 reciprocal lattice vectors
     7.167534548  0.000433453  0.004628589     0.139553631 -0.074032589 -0.048261738
     3.396362977  6.397303852  0.007579913    -0.000020336  0.156306679  0.016854088
     2.272600017 -0.848655996  7.873271893    -0.000082022 -0.000106960  0.127024145
  length of vectors
     7.167536056  7.242985262  8.238527668     0.165182431  0.157212717  0.127024217

VASP's OUTCAR for polymorph S3, relaxed in r2SCAN+rVV10
  FREE ENERGIE OF THE ION-ELECTRON SYSTEM (eV)
  ---------------------------------------------------
  free  energy   TOTEN  =      -405.41659211 eV
  energy  without entropy=     -405.41659211  energy(sigma->0) =     -405.41659211
  in kB      -1.93965    -1.78230    -1.68839     0.17435     0.12166    -0.10989
  external pressure =       -1.80 kB  Pullay stress =        0.00 kB
 VOLUME and BASIS-vectors are now :
 -----------------------------------------------------------------------------
  energy-cutoff  :      600.00
  volume of cell :      358.55
      direct lattice vectors                 reciprocal lattice vectors
     7.148559201  0.007049425 -0.005633662     0.139923226 -0.074098187 -0.048438267
     3.380693744  6.384754107 -0.001261994    -0.000141093  0.156701181  0.017047734
     2.268597409 -0.852827568  7.857887320     0.000100294 -0.000027958  0.127228680
  length of vectors
     7.148564897  7.224553743  8.223152814     0.165575711  0.157625839  0.127228722

VASP's OUTCAR for polymorph S2, relaxed in r2SCAN+D3(BJ)
  FREE ENERGIE OF THE ION-ELECTRON SYSTEM (eV)
  ---------------------------------------------------
  free  energy   TOTEN  =      -826.63206496 eV
  energy  without entropy=     -826.63206496  energy(sigma->0) =     -826.63206496
 Edisp (eV)   -3.87175
  in kB      -2.24769    -2.23274    -2.43958    -0.02115    -0.03257     0.03733
  external pressure =       -2.31 kB  Pullay stress =        0.00 kB
 VOLUME and BASIS-vectors are now :
 -----------------------------------------------------------------------------
  energy-cutoff  :      600.00
  volume of cell :      717.56
      direct lattice vectors                 reciprocal lattice vectors
     7.164045452 -0.003435896 -0.001774254     0.139571378 -0.024826281 -0.010709027
     1.702139112  9.570390522 -0.002549637     0.000044596  0.104475084 -0.022252007
     1.199234681  2.228222937 10.464101718     0.000023676  0.000021246  0.095557583
  length of vectors
     7.164046496  9.720579140 10.765712519     0.142166090  0.106818524  0.095557588

VASP's OUTCAR for polymorph S2, relaxed in r2SCAN+D4
  FREE ENERGIE OF THE ION-ELECTRON SYSTEM (eV)
  ---------------------------------------------------
  free  energy   TOTEN  =      -826.08274136 eV
  energy  without entropy=     -826.08274136  energy(sigma->0) =     -826.08274136
  Edisp (eV):   -3.31529
  in kB      -2.35740    -2.35478    -2.56321    -0.00097    -0.00399     0.03556
  external pressure =       -2.43 kB  Pullay stress =        0.00 kB
 VOLUME and BASIS-vectors are now :
 -----------------------------------------------------------------------------
  energy-cutoff  :      600.00
  volume of cell :      719.08
      direct lattice vectors                 reciprocal lattice vectors
     7.168752549 -0.004888834 -0.002201454     0.139474100 -0.024782345 -0.010691255
     1.701319273  9.575999981 -0.002409166     0.000064376  0.104410705 -0.022236261
     1.198948589  2.229632081 10.472742848     0.000029333  0.000018809  0.095478606
  length of vectors
     7.168754554  9.725958498 10.774371430     0.142061578  0.106752286  0.095478613

VASP's OUTCAR for polymorph S2, relaxed in r2SCAN+rVV10
  FREE ENERGIE OF THE ION-ELECTRON SYSTEM (eV)
  ---------------------------------------------------
  free  energy   TOTEN  =      -810.84835427 eV
  energy  without entropy=     -810.84835427  energy(sigma->0) =     -810.84835427
  in kB      -1.82682    -1.88616    -1.80410    -0.02417    -0.01779     0.01374
  external pressure =       -1.84 kB  Pullay stress =        0.00 kB
 VOLUME and BASIS-vectors are now :
 -----------------------------------------------------------------------------
  energy-cutoff  :      600.00
  volume of cell :      714.41
      direct lattice vectors                 reciprocal lattice vectors
     7.153807079  0.005582946  0.007807593     0.139816661 -0.024808659 -0.010619682
     1.696823945  9.559368730  0.008393995    -0.000057390  0.104639133 -0.022239273
     1.188038237  2.221841170 10.451032022    -0.000104406 -0.000065510  0.095710126
  length of vectors
     7.153813518  9.708800774 10.750445728     0.142397142  0.106976337  0.095710205

VASP's OUTCAR for polymorph S10, relaxed in r2SCAN+D3(BJ)
  FREE ENERGIE OF THE ION-ELECTRON SYSTEM (eV)
  ---------------------------------------------------
  free  energy   TOTEN  =      -826.05942602 eV
  energy  without entropy=     -826.05942602  energy(sigma->0) =     -826.05942602
 Edisp (eV)   -3.74462
  in kB      -1.98763    -2.32715    -2.52730     0.02938     0.10144     0.04852
  external pressure =       -2.28 kB  Pullay stress =        0.00 kB
 VOLUME and BASIS-vectors are now :
 -----------------------------------------------------------------------------
  energy-cutoff  :      600.00
  volume of cell :      743.60
      direct lattice vectors                 reciprocal lattice vectors
     7.459685988 -0.001596051 -0.004955225     0.134054377  0.001055009  0.000378261
    -0.078534054  9.974622421  0.011950299     0.000024645  0.100248851  0.004811877
    -0.024422653 -0.479656598  9.993111541     0.000066443 -0.000119360  0.100063365
  length of vectors
     7.459687805  9.974938739 10.004646180     0.134059062  0.100364271  0.100063459

VASP's OUTCAR for polymorph S10, relaxed in r2SCAN+D4
  FREE ENERGIE OF THE ION-ELECTRON SYSTEM (eV)
  ---------------------------------------------------
  free  energy   TOTEN  =      -825.53945124 eV
  energy  without entropy=     -825.53945124  energy(sigma->0) =     -825.53945124
  Edisp (eV):   -3.22148
  in kB      -1.49509    -1.88478    -1.83852    -0.00161    -0.02462     0.02817
  external pressure =       -1.74 kB  Pullay stress =        0.00 kB
 VOLUME and BASIS-vectors are now :
 -----------------------------------------------------------------------------
  energy-cutoff  :      600.00
  volume of cell :      744.23
      direct lattice vectors                 reciprocal lattice vectors
     7.460684559 -0.003904476 -0.003678289     0.134036706  0.001095861  0.000354844
    -0.081625966  9.978879230  0.015250035     0.000054797  0.100204802  0.004777340
    -0.022566218 -0.476542429  9.995745717     0.000049240 -0.000152474  0.100035403
  length of vectors
     7.460686488  9.979224721 10.007124180     0.134041656  0.100318634  0.100035531

VASP's OUTCAR for polymorph S10, relaxed in r2SCAN+rVV10
  FREE ENERGIE OF THE ION-ELECTRON SYSTEM (eV)
  ---------------------------------------------------
  free  energy   TOTEN  =      -810.18464461 eV
  energy  without entropy=     -810.18464461  energy(sigma->0) =     -810.18464461
  in kB      -0.93938    -1.86383    -1.73678    -0.11156     0.11236    -0.10341
  external pressure =       -1.51 kB  Pullay stress =        0.00 kB
 VOLUME and BASIS-vectors are now :
 -----------------------------------------------------------------------------
  energy-cutoff  :      600.00
  volume of cell :      738.24
      direct lattice vectors                 reciprocal lattice vectors
     7.451144396  0.003835216  0.004737283     0.134206769  0.001099589  0.000373949
    -0.081417012  9.946992418 -0.029118097    -0.000054712  0.100546077  0.004654054
    -0.023979076 -0.461121328  9.961772424    -0.000063981  0.000293372  0.100397169
  length of vectors
     7.451146889  9.947368233  9.972467985     0.134211794  0.100653747  0.100397618

VASP's OUTCAR for polymorph S5, relaxed in r2SCAN+D3(BJ)
  FREE ENERGIE OF THE ION-ELECTRON SYSTEM (eV)
  ---------------------------------------------------
  free  energy   TOTEN  =      -826.40309479 eV
  energy  without entropy=     -826.40309479  energy(sigma->0) =     -826.40309479
 Edisp (eV)   -3.92298
  in kB      -1.48159    -1.61137    -1.54470     0.27752     0.08711    -0.13320
  external pressure =       -1.55 kB  Pullay stress =        0.00 kB
 VOLUME and BASIS-vectors are now :
 -----------------------------------------------------------------------------
  energy-cutoff  :      600.00
  volume of cell :      710.92
      direct lattice vectors                 reciprocal lattice vectors
     7.179722959 -0.003130139 -0.001717819     0.139252826 -0.051111181 -0.025210049
     3.229838387  8.799713869  0.000014042     0.000041628  0.113624832 -0.033054898
     3.237520957  3.271628296 11.250162871     0.000021263 -0.000007946  0.088883794
  length of vectors
     7.179723847  9.373730323 12.155297540     0.150463447  0.118335246  0.088883797

VASP's OUTCAR for polymorph S5, relaxed in r2SCAN+D4
  FREE ENERGIE OF THE ION-ELECTRON SYSTEM (eV)
  ---------------------------------------------------
  free  energy   TOTEN  =      -825.84015042 eV
  energy  without entropy=     -825.84015042  energy(sigma->0) =     -825.84015042
  Edisp (eV):   -3.35653
  in kB      -1.65831    -1.71821    -1.68420     0.10592     0.06274    -0.00959
  external pressure =       -1.69 kB  Pullay stress =        0.00 kB
 VOLUME and BASIS-vectors are now :
 -----------------------------------------------------------------------------
  energy-cutoff  :      600.00
  volume of cell :      711.54
      direct lattice vectors                 reciprocal lattice vectors
     7.183362798 -0.002541478 -0.000755016     0.139189829 -0.051119751 -0.025217564
     3.232200830  8.800245347  0.000917285     0.000036726  0.113623151 -0.033049867
     3.240944182  3.272593076 11.254549406     0.000009335 -0.000012690  0.088853959
  length of vectors
     7.183363287  9.375043531 12.160529057     0.150409318  0.118332226  0.088853961

VASP's OUTCAR for polymorph S5, relaxed in r2SCAN+rVV10
  FREE ENERGIE OF THE ION-ELECTRON SYSTEM (eV)
  ---------------------------------------------------
  free  energy   TOTEN  =      -810.64212580 eV
  energy  without entropy=     -810.64212580  energy(sigma->0) =     -810.64212580
  in kB      -2.21883    -2.14054    -2.15836     0.09938     0.13025     0.06355
  external pressure =       -2.17 kB  Pullay stress =        0.00 kB
 VOLUME and BASIS-vectors are now :
 -----------------------------------------------------------------------------
  energy-cutoff  :      600.00
  volume of cell :      707.09
      direct lattice vectors                 reciprocal lattice vectors
     7.158207700  0.020438828 -0.008951936     0.139813032 -0.050819691 -0.025466475
     3.198888056  8.802111049 -0.002918466    -0.000366105  0.113731193 -0.033079140
     3.236652350  3.276825147 11.230409365     0.000111352 -0.000010954  0.089015053
  length of vectors
     7.158242477  9.365364501 12.138187508     0.150926691  0.118444703  0.089015123

VASP's OUTCAR for polymorph S11, relaxed in r2SCAN+D3(BJ)
  FREE ENERGIE OF THE ION-ELECTRON SYSTEM (eV)
  ---------------------------------------------------
  free  energy   TOTEN  =      -826.01268093 eV
  energy  without entropy=     -826.01268093  energy(sigma->0) =     -826.01268093
 Edisp (eV)   -3.87034
  in kB      -1.78817    -2.29620    -2.32274     0.04655     0.00743    -0.02138
  external pressure =       -2.14 kB  Pullay stress =        0.00 kB
 VOLUME and BASIS-vectors are now :
 -----------------------------------------------------------------------------
  energy-cutoff  :      600.00
  volume of cell :      720.24
      direct lattice vectors                 reciprocal lattice vectors
     7.771240893 -0.001429165 -0.003743184     0.128680249  0.001192459  0.000938007
    -0.089369632  9.643779549  0.000315660     0.000024058  0.103693669  0.010356617
    -0.061159123 -0.959835263  9.610310711     0.000050120 -0.000002941  0.104054933
  length of vectors
     7.771241926  9.644193643  9.658317459     0.128689193  0.104209582  0.104054946

VASP's OUTCAR for polymorph S11, relaxed in r2SCAN+D4
  FREE ENERGIE OF THE ION-ELECTRON SYSTEM (eV)
  ---------------------------------------------------
  free  energy   TOTEN  =      -825.46048125 eV
  energy  without entropy=     -825.46048125  energy(sigma->0) =     -825.46048125
  Edisp (eV):   -3.31680
  in kB      -1.75966    -2.19738    -2.20396     0.00179     0.08007     0.01097
  external pressure =       -2.05 kB  Pullay stress =        0.00 kB
 VOLUME and BASIS-vectors are now :
 -----------------------------------------------------------------------------
  energy-cutoff  :      600.00
  volume of cell :      720.36
      direct lattice vectors                 reciprocal lattice vectors
     7.771422039 -0.000633516 -0.003818570     0.128677136  0.001178966  0.000939225
    -0.088385251  9.645851813  0.001092799     0.000013536  0.103670459  0.010349019
    -0.061351748 -0.959275023  9.609539983     0.000051131 -0.000011321  0.104062450
  length of vectors
     7.771423003  9.646256805  9.657496119     0.128685965  0.104185731  0.104062463

VASP's OUTCAR for polymorph S11, relaxed in r2SCAN+rVV10
  FREE ENERGIE OF THE ION-ELECTRON SYSTEM (eV)
  ---------------------------------------------------
  free  energy   TOTEN  =      -810.19485317 eV
  energy  without entropy=     -810.19485317  energy(sigma->0) =     -810.19485317
  in kB      -2.14248    -2.99296    -2.83068     0.01023     0.11777     0.00226
  external pressure =       -2.66 kB  Pullay stress =        0.00 kB
 VOLUME and BASIS-vectors are now :
 -----------------------------------------------------------------------------
  energy-cutoff  :      600.00
  volume of cell :      716.99
      direct lattice vectors                 reciprocal lattice vectors
     7.765645026 -0.003369066  0.003546401     0.128772358  0.001113523  0.000938685
    -0.083365109  9.627660638  0.015450643     0.000040238  0.103850812  0.010548666
    -0.061472607 -0.973915286  9.588355987    -0.000047693 -0.000167757  0.104275820
  length of vectors
     7.765646567  9.628033954  9.637886718     0.128780594  0.104385186  0.104275966

VASP's OUTCAR for polymorph S4, relaxed in r2SCAN+D3(BJ)
  FREE ENERGIE OF THE ION-ELECTRON SYSTEM (eV)
  ---------------------------------------------------
  free  energy   TOTEN  =      -412.86445915 eV
  energy  without entropy=     -412.86445915  energy(sigma->0) =     -412.86445915
 Edisp (eV)   -1.83619
  in kB      -2.64741    -2.42215    -2.05187     0.24900    -0.13437     0.18486
  external pressure =       -2.37 kB  Pullay stress =        0.00 kB
 VOLUME and BASIS-vectors are now :
 -----------------------------------------------------------------------------
  energy-cutoff  :      600.00
  volume of cell :      377.59
      direct lattice vectors                 reciprocal lattice vectors
     6.909441877  0.003220618  0.004563288     0.144769217 -0.014939269 -0.049608975
     0.820350147  7.983736955 -0.010275297    -0.000015424  0.125172571 -0.064988141
     2.711310964  3.552767396  6.842282376    -0.000096573  0.000197939  0.146085553
  length of vectors
     6.909444134  8.025779446  8.172526624     0.153760718  0.141037694  0.146085719

VASP's OUTCAR for polymorph S4, relaxed in r2SCAN+D4
  FREE ENERGIE OF THE ION-ELECTRON SYSTEM (eV)
  ---------------------------------------------------
  free  energy   TOTEN  =      -412.62719217 eV
  energy  without entropy=     -412.62719217  energy(sigma->0) =     -412.62719217
  Edisp (eV):   -1.59478
  in kB      -2.75743    -2.54745    -2.16335     0.23516    -0.10702     0.19024
  external pressure =       -2.49 kB  Pullay stress =        0.00 kB
 VOLUME and BASIS-vectors are now :
 -----------------------------------------------------------------------------
  energy-cutoff  :      600.00
  volume of cell :      378.58
      direct lattice vectors                 reciprocal lattice vectors
     6.912414657 -0.000138723  0.002372956     0.144683946 -0.014844849 -0.049511708
     0.816821130  7.992779977 -0.009507031     0.000024802  0.125033137 -0.064939755
     2.708574466  3.556543503  6.848701092    -0.000050096  0.000178708  0.145940097
  length of vectors
     6.912415066  8.034414658  8.178635826     0.153639914  0.140891653  0.145940215

VASP's OUTCAR for polymorph S4, relaxed in r2SCAN+rVV10
  FREE ENERGIE OF THE ION-ELECTRON SYSTEM (eV)
  ---------------------------------------------------
  free  energy   TOTEN  =      -404.89333493 eV
  energy  without entropy=     -404.89333493  energy(sigma->0) =     -404.89333493
  in kB      -2.43679    -1.97676    -1.89952    -0.08785    -0.13139    -0.06101
  external pressure =       -2.10 kB  Pullay stress =        0.00 kB
 VOLUME and BASIS-vectors are now :
 -----------------------------------------------------------------------------
  energy-cutoff  :      600.00
  volume of cell :      376.18
      direct lattice vectors                 reciprocal lattice vectors
     6.901829938  0.016242220  0.018977782     0.145058372 -0.014490111 -0.049155392
     0.796972340  7.974245037  0.001216870    -0.000115732  0.125425246 -0.065256227
     2.674983959  3.563054583  6.843598434    -0.000402237  0.000017880  0.146269872
  length of vectors
     6.901875141  8.013972192  8.166133520     0.153844555  0.141385575  0.146270426

VASP's OUTCAR for polymorph S19, relaxed in r2SCAN+D3(BJ)
  FREE ENERGIE OF THE ION-ELECTRON SYSTEM (eV)
  ---------------------------------------------------
  free  energy   TOTEN  =      -825.83376085 eV
  energy  without entropy=     -825.83376085  energy(sigma->0) =     -825.83376085
 Edisp (eV)   -3.83252
  in kB      -2.10908    -2.67087    -2.53247     0.00070     0.03248    -0.02743
  external pressure =       -2.44 kB  Pullay stress =        0.00 kB
 VOLUME and BASIS-vectors are now :
 -----------------------------------------------------------------------------
  energy-cutoff  :      600.00
  volume of cell :      727.76
      direct lattice vectors                 reciprocal lattice vectors
     7.683057230 -0.002734270 -0.001578449     0.130156995  0.000778709  0.000957912
    -0.058374953  9.752534673  0.003676271     0.000038576  0.102533849  0.010154723
    -0.065724979 -0.961864475  9.712348094     0.000021138 -0.000038684  0.102958025
  length of vectors
     7.683057878  9.752710069  9.760082404     0.130162849  0.103035480  0.102958035

VASP's OUTCAR for polymorph S19, relaxed in r2SCAN+D4
  FREE ENERGIE OF THE ION-ELECTRON SYSTEM (eV)
  ---------------------------------------------------
  free  energy   TOTEN  =      -825.29523928 eV
  energy  without entropy=     -825.29523928  energy(sigma->0) =     -825.29523928
  Edisp (eV):   -3.28944
  in kB      -1.61829    -2.11591    -1.94140     0.00409     0.08854    -0.01753
  external pressure =       -1.89 kB  Pullay stress =        0.00 kB
 VOLUME and BASIS-vectors are now :
 -----------------------------------------------------------------------------
  energy-cutoff  :      600.00
  volume of cell :      728.71
      direct lattice vectors                 reciprocal lattice vectors
     7.684209284 -0.003757449 -0.001996827     0.130137647  0.000795404  0.000964323
    -0.059680460  9.758255726  0.005098307     0.000052741  0.102472359  0.010134140
    -0.066134497 -0.961008221  9.717673810     0.000026714 -0.000053598  0.102900167
  length of vectors
     7.684210463  9.758439556  9.765300551     0.130143650  0.102972267  0.102900185

VASP's OUTCAR for polymorph S19, relaxed in r2SCAN+rVV10
  FREE ENERGIE OF THE ION-ELECTRON SYSTEM (eV)
  ---------------------------------------------------
  free  energy   TOTEN  =      -809.98232354 eV
  energy  without entropy=     -809.98232354  energy(sigma->0) =     -809.98232354
  in kB      -2.18560    -2.73955    -2.67614    -0.02776     0.05540    -0.01150
  external pressure =       -2.53 kB  Pullay stress =        0.00 kB
 VOLUME and BASIS-vectors are now :
 -----------------------------------------------------------------------------
  energy-cutoff  :      600.00
  volume of cell :      725.04
      direct lattice vectors                 reciprocal lattice vectors
     7.679114336  0.002978579  0.004149496     0.130222504  0.000784201  0.001003582
    -0.058658945  9.736211914  0.003556739    -0.000045374  0.102705334  0.010247032
    -0.068906206 -0.967524971  9.697134810    -0.000055707 -0.000038006  0.103119056
  length of vectors
     7.679116035  9.736389267  9.745525956     0.130228733  0.103215257  0.103119078
